# The RPA on the volume for S4: Sr2HSN

Its other runs
| Program | Run | Functional | Cutoff or basis | k-mesh | Energy (eV) | With exact exchange (eV) | RPA correlation (eV) |
| --- | --- | --- | --- | --- | --- | --- | --- |
| VASP | RPA | pbe orbitals | 540 eV | 12×6×6 | −69.80677 |  |  |
| VASP | RPA | pbe orbitals | 540 eV | 3×2×1 | −69.46561 |  |  |
| VASP | RPA | pbe orbitals | 540 eV | 3×2×2 | −69.70602 |  |  |
| VASP | RPA | pbe orbitals | 540 eV | 4×3×2 | −69.78978 |  |  |
| VASP | RPA | pbe orbitals | 540 eV | 12×6×6 | −69.31216 |  |  |
| VASP | RPA | pbe orbitals | 540 eV | 12×6×6 | −69.67033 |  |  |
| VASP | RPA | pbe orbitals | 540 eV | 3×2×1 | −68.93295 | −118.62080 | −104.48070 |
| VASP | RPA | pbe orbitals | 400 eV | 3×2×1 | −68.83470 | −118.58090 | −93.09236 |
| VASP | RPA | pbe orbitals | 400 eV | 3×2×2 | −69.08533 | −118.04927 | −93.40966 |
| VASP | RPA | pbe orbitals | 400 eV | 4×3×2 | −69.18842 | −117.72105 | −93.58475 |
| VASP | RPA | pbe orbitals | 540 eV | 3×2×2 | −69.18531 |  |  |
| VASP | RPA | pbe orbitals | 540 eV | 4×3×2 | −69.29156 |  |  |
| VASP | RPA | pbe orbitals | 540 eV | 3×2×1 | −69.35960 | −119.79049 | −103.25550 |
| VASP | RPA | pbe orbitals | 400 eV | 3×2×1 | −69.26830 | −119.75793 | −92.03743 |
| VASP | RPA | pbe orbitals | 400 eV | 3×2×2 | −69.49542 | −119.30778 | −92.32297 |
| VASP | RPA | pbe orbitals | 400 eV | 4×3×2 | −69.55893 | −119.01076 | −92.45293 |
| VASP | RPA | pbe orbitals | 540 eV | 3×2×2 | −69.58908 |  |  |
| VASP | RPA | pbe orbitals | 540 eV | 4×3×2 | −69.65589 |  |  |
